# A comparison of methods: Zr2Ti2Mn3Fe2Sn3F44

The nominal charges in Zr2Ti2Mn3Fe2Sn3F44 are Zr +4, Ti +4, Mn +4, Fe +2, Sn +4 and F -1.

VASP's OUTCAR for polymorph F1, relaxed in r2SCAN+D3(BJ)
  FREE ENERGIE OF THE ION-ELECTRON SYSTEM (eV)
  ---------------------------------------------------
  free  energy   TOTEN  =      -544.68638297 eV
  energy  without entropy=     -544.66110193  energy(sigma->0) =     -544.67374245
 Edisp (eV)   -2.75612
  in kB      -8.67659    -8.69359    -8.42121     0.00753    -0.00182     0.00189
  external pressure =       -8.60 kB  Pullay stress =        0.00 kB
 VOLUME and BASIS-vectors are now :
 -----------------------------------------------------------------------------
  energy-cutoff  :      600.00
  volume of cell :      713.57
      direct lattice vectors                 reciprocal lattice vectors
     7.657039101  0.002288755 -0.000976024     0.130616166 -0.062070665 -0.009193228
     3.718792372  7.825568428 -0.000417256    -0.000040907  0.127804552 -0.021224989
     1.778482037  1.978506846 11.909991219     0.000010703 -0.000000609  0.083961621
  length of vectors
     7.657039505  8.664233266 12.203498619     0.144906404  0.129555029  0.083961622

VASP's OUTCAR for polymorph F1, relaxed in r2SCAN+D4
  FREE ENERGIE OF THE ION-ELECTRON SYSTEM (eV)
  ---------------------------------------------------
  free  energy   TOTEN  =      -544.51775307 eV
  energy  without entropy=     -544.48560475  energy(sigma->0) =     -544.50167891
  Edisp (eV):   -2.57796
  in kB      -7.68622    -7.74767    -7.52086     0.01749     0.01692    -0.04925
  external pressure =       -7.65 kB  Pullay stress =        0.00 kB
 VOLUME and BASIS-vectors are now :
 -----------------------------------------------------------------------------
  energy-cutoff  :      600.00
  volume of cell :      712.53
      direct lattice vectors                 reciprocal lattice vectors
     7.649827106 -0.001489861 -0.003512990     0.130705545 -0.062273445 -0.009223685
     3.718709234  7.805063799  0.000835631     0.000015214  0.128116972 -0.021204706
     1.782903883  1.974740691 11.932488901     0.000038479 -0.000027306  0.083803582
  length of vectors
     7.649828058  8.645682158 12.225491337     0.145075834  0.129859918  0.083803596

VASP's OUTCAR for polymorph F3, relaxed in r2SCAN+D3(BJ)
  FREE ENERGIE OF THE ION-ELECTRON SYSTEM (eV)
  ---------------------------------------------------
  free  energy   TOTEN  =      -544.36409782 eV
  energy  without entropy=     -544.36409782  energy(sigma->0) =     -544.36409782
 Edisp (eV)   -2.64750
  in kB      -8.80094    -8.75509    -8.63848     0.05440     0.01211     0.02479
  external pressure =       -8.73 kB  Pullay stress =        0.00 kB
 VOLUME and BASIS-vectors are now :
 -----------------------------------------------------------------------------
  energy-cutoff  :      600.00
  volume of cell :      744.08
      direct lattice vectors                 reciprocal lattice vectors
     5.293636381  0.000000000  0.000000000     0.188906062  0.031175228  0.035698847
    -1.585203843  9.605530862  0.000000000    -0.000000000  0.104106688  0.012922489
    -2.465599411 -1.816397700 14.633337786    -0.000000000 -0.000000000  0.068337109
  length of vectors
     5.293636381  9.735455530 14.950353033     0.194760886  0.104905639  0.068337109

VASP's OUTCAR for polymorph F3, relaxed in r2SCAN+D4
  FREE ENERGIE OF THE ION-ELECTRON SYSTEM (eV)
  ---------------------------------------------------
  free  energy   TOTEN  =      -544.24258801 eV
  energy  without entropy=     -544.24258801  energy(sigma->0) =     -544.24258801
  Edisp (eV):   -2.52877
  in kB      -7.80539    -7.76445    -7.77921    -0.00407    -0.00928    -0.00787
  external pressure =       -7.78 kB  Pullay stress =        0.00 kB
 VOLUME and BASIS-vectors are now :
 -----------------------------------------------------------------------------
  energy-cutoff  :      600.00
  volume of cell :      742.84
      direct lattice vectors                 reciprocal lattice vectors
     5.290392229  0.001637234  0.002205373     0.188997212  0.031410843  0.035909517
    -1.593360959  9.597454563 -0.009004875    -0.000037652  0.104200209  0.012966364
    -2.477009595 -1.821422942 14.630114394    -0.000028513  0.000059401  0.068354733
  length of vectors
     5.290392942  9.728823892 14.949695825     0.194925833  0.105003864  0.068354765

VASP's OUTCAR for polymorph F2, relaxed in r2SCAN+D3(BJ)
  FREE ENERGIE OF THE ION-ELECTRON SYSTEM (eV)
  ---------------------------------------------------
  free  energy   TOTEN  =      -544.20850350 eV
  energy  without entropy=     -544.20850350  energy(sigma->0) =     -544.20850350
 Edisp (eV)   -2.70283
  in kB      -8.39414    -8.37267    -8.28789     0.03896    -0.04296    -0.05549
  external pressure =       -8.35 kB  Pullay stress =        0.00 kB
 VOLUME and BASIS-vectors are now :
 -----------------------------------------------------------------------------
  energy-cutoff  :      600.00
  volume of cell :      725.47
      direct lattice vectors                 reciprocal lattice vectors
     7.744165300 -0.002037809 -0.002150228     0.129114944 -0.001275418 -0.051124420
     0.100877180  9.983522762  0.005703526     0.000025977  0.100165564 -0.001369484
     3.716332248  0.127314807  9.382436955     0.000029574 -0.000061182  0.106571234
  length of vectors
     7.744165867  9.984034028 10.092445574     0.138874051  0.100174929  0.106571255

VASP's OUTCAR for polymorph F2, relaxed in r2SCAN+D4
  FREE ENERGIE OF THE ION-ELECTRON SYSTEM (eV)
  ---------------------------------------------------
  free  energy   TOTEN  =      -544.01216324 eV
  energy  without entropy=     -544.01216324  energy(sigma->0) =     -544.01216324
  Edisp (eV):   -2.50247
  in kB      -8.18902    -8.16307    -8.21299    -0.00024     0.00577    -0.00341
  external pressure =       -8.19 kB  Pullay stress =        0.00 kB
 VOLUME and BASIS-vectors are now :
 -----------------------------------------------------------------------------
  energy-cutoff  :      600.00
  volume of cell :      725.32
      direct lattice vectors                 reciprocal lattice vectors
     7.736027580 -0.001217186 -0.010311624     0.129196875 -0.001018057 -0.051221391
     0.088695772  9.986888703  0.025223755     0.000014188  0.100134129 -0.001175871
     3.721043686  0.109662768  9.383493138     0.000141938 -0.000270289  0.106516994
  length of vectors
     7.736034548  9.987314411 10.094955944     0.138983811  0.100141034  0.106517432

VASP's OUTCAR for MnF4, relaxed in r2SCAN+D3(BJ)
  FREE ENERGIE OF THE ION-ELECTRON SYSTEM (eV)
  ---------------------------------------------------
  free  energy   TOTEN  =      -335.54193080 eV
  energy  without entropy=     -335.54193080  energy(sigma->0) =     -335.54193080
 Edisp (eV)   -1.45901
  in kB     -10.21194   -10.21194   -10.12024    -0.00008    -0.00000    -0.00000
  external pressure =      -10.18 kB  Pullay stress =        0.00 kB
 VOLUME and BASIS-vectors are now :
 -----------------------------------------------------------------------------
  energy-cutoff  :      600.00
  volume of cell :      469.27
      direct lattice vectors                 reciprocal lattice vectors
     0.000000000 -0.000000000 -5.913703592    -0.079378717  0.000000000 -0.169098769
     6.298917656 -6.298917656 -2.956851796     0.079378717 -0.079378717  0.000000000
    -6.298917656 -6.298917656  2.956851796    -0.079378717 -0.079378717  0.000000000
  length of vectors
     5.913703592  9.385930951  9.385930951     0.186803037  0.112258458  0.112258458

VASP's OUTCAR for MnF4, relaxed in r2SCAN+D4
  FREE ENERGIE OF THE ION-ELECTRON SYSTEM (eV)
  ---------------------------------------------------
  free  energy   TOTEN  =      -335.96542718 eV
  energy  without entropy=     -335.96542718  energy(sigma->0) =     -335.96542718
  Edisp (eV):   -1.89509
  in kB      -9.60135    -9.60135    -9.58517    -0.00013    -0.00000    -0.00000
  external pressure =       -9.60 kB  Pullay stress =        0.00 kB
 VOLUME and BASIS-vectors are now :
 -----------------------------------------------------------------------------
  energy-cutoff  :      600.00
  volume of cell :      465.71
      direct lattice vectors                 reciprocal lattice vectors
     0.000000000 -0.000000000 -5.869078700    -0.079380574  0.000000000 -0.170384493
     6.298770255 -6.298770255 -2.934539350     0.079380574 -0.079380574  0.000000000
    -6.298770255 -6.298770255  2.934539350    -0.079380574 -0.079380574  0.000000000
  length of vectors
     5.869078700  9.378727773  9.378727773     0.187968484  0.112261085  0.112261085

VASP's OUTCAR for FeF3, relaxed in r2SCAN+D3(BJ)
  FREE ENERGIE OF THE ION-ELECTRON SYSTEM (eV)
  ---------------------------------------------------
  free  energy   TOTEN  =       -70.91631252 eV
  energy  without entropy=      -70.91631252  energy(sigma->0) =      -70.91631252
 Edisp (eV)   -0.31926
  in kB     -18.00487   -18.00487   -18.37575    -0.00000     0.00000    -0.00000
  external pressure =      -18.13 kB  Pullay stress =        0.00 kB
 VOLUME and BASIS-vectors are now :
 -----------------------------------------------------------------------------
  energy-cutoff  :      600.00
  volume of cell :       97.78
      direct lattice vectors                 reciprocal lattice vectors
    -5.015192219 -0.000000000 -0.000000000    -0.199394152 -0.115120267  0.148515981
     2.507596109 -4.343283867  0.000000000    -0.000000000 -0.230240535  0.074257990
     2.507596109  1.447761289  4.488854754    -0.000000000  0.000000000  0.222773971
  length of vectors
     5.015192219  5.015192219  5.341710213     0.273984854  0.241919311  0.222773971

VASP's OUTCAR for FeF3, relaxed in r2SCAN+D4
  FREE ENERGIE OF THE ION-ELECTRON SYSTEM (eV)
  ---------------------------------------------------
  free  energy   TOTEN  =       -71.00837828 eV
  energy  without entropy=      -71.00837828  energy(sigma->0) =      -71.00837828
  Edisp (eV):   -0.41271
  in kB     -18.02778   -18.02778   -18.36606     0.00000     0.00000    -0.00000
  external pressure =      -18.14 kB  Pullay stress =        0.00 kB
 VOLUME and BASIS-vectors are now :
 -----------------------------------------------------------------------------
  energy-cutoff  :      600.00
  volume of cell :       97.41
      direct lattice vectors                 reciprocal lattice vectors
    -5.005519691 -0.000000000 -0.000000000    -0.199779456 -0.115342723  0.148495959
     2.502759845 -4.334907212  0.000000000    -0.000000000 -0.230685445  0.074247979
     2.502759845  1.444969071  4.489459994    -0.000000000  0.000000000  0.222743938
  length of vectors
     5.005519691  5.005519691  5.339194087     0.274347999  0.242339714  0.222743938

VASP's OUTCAR for MnF3 (C2/c), relaxed in r2SCAN+D3(BJ)
  FREE ENERGIE OF THE ION-ELECTRON SYSTEM (eV)
  ---------------------------------------------------
  free  energy   TOTEN  =       -74.74069058 eV
  energy  without entropy=      -74.74069058  energy(sigma->0) =      -74.74069058
 Edisp (eV)   -0.43964
  in kB     -10.65589    -9.41120   -10.27354     0.00000     0.00000     0.75023
  external pressure =      -10.11 kB  Pullay stress =        0.00 kB
 VOLUME and BASIS-vectors are now :
 -----------------------------------------------------------------------------
  energy-cutoff  :      600.00
  volume of cell :      100.65
      direct lattice vectors                 reciprocal lattice vectors
    -0.000000000 -5.026622747  0.000000000    -0.113001199 -0.198940730 -0.079271120
    -4.438158661  2.513311374  0.019140010    -0.225046518  0.000000000  0.063105977
    -1.263598417  2.513311374 -4.506204303    -0.000955880 -0.000000000 -0.221648217
  length of vectors
     5.026622747  5.100426718  5.312183378     0.242137555  0.233726976  0.221650279

VASP's OUTCAR for MnF3 (C2/c), relaxed in r2SCAN+D4
  FREE ENERGIE OF THE ION-ELECTRON SYSTEM (eV)
  ---------------------------------------------------
  free  energy   TOTEN  =       -74.72436158 eV
  energy  without entropy=      -74.72433988  energy(sigma->0) =      -74.72435073
  Edisp (eV):   -0.41215
  in kB     -10.92825    -9.72963    -9.90001    -0.00000     0.00000     0.58551
  external pressure =      -10.19 kB  Pullay stress =        0.00 kB
 VOLUME and BASIS-vectors are now :
 -----------------------------------------------------------------------------
  energy-cutoff  :      600.00
  volume of cell :       99.45
      direct lattice vectors                 reciprocal lattice vectors
    -0.000000000 -5.027263651  0.000000000    -0.112989300 -0.198915368 -0.079093585
    -4.417747727  2.513631825 -0.010642795    -0.226516596  0.000000000  0.065130953
    -1.288440519  2.513631825 -4.481020901     0.000537996 -0.000000000 -0.223318123
  length of vectors
     5.027263651  5.082809577  5.296977651     0.242053095  0.235694313  0.223318771

VASP's OUTCAR for SnF4, relaxed in r2SCAN+D3(BJ)
  FREE ENERGIE OF THE ION-ELECTRON SYSTEM (eV)
  ---------------------------------------------------
  free  energy   TOTEN  =       -50.51340965 eV
  energy  without entropy=      -50.51340965  energy(sigma->0) =      -50.51340965
 Edisp (eV)   -0.26126
  in kB      -3.83213    -3.83213    -3.95785     0.00000    -0.00000    -0.00000
  external pressure =       -3.87 kB  Pullay stress =        0.00 kB
 VOLUME and BASIS-vectors are now :
 -----------------------------------------------------------------------------
  energy-cutoff  :      600.00
  volume of cell :       64.53
      direct lattice vectors                 reciprocal lattice vectors
    -4.073014566  0.000000000  0.000000000    -0.245518395  0.000000000 -0.128549748
     0.000000000  4.073014566  0.000000000    -0.000000000  0.245518395 -0.128549748
     2.036507283 -2.036507283 -3.889544767    -0.000000000  0.000000000 -0.257099496
  length of vectors
     4.073014566  4.073014566  4.839760565     0.277135924  0.277135924  0.257099496

VASP's OUTCAR for SnF4, relaxed in r2SCAN+D4
  FREE ENERGIE OF THE ION-ELECTRON SYSTEM (eV)
  ---------------------------------------------------
  free  energy   TOTEN  =       -50.50970663 eV
  energy  without entropy=      -50.50970663  energy(sigma->0) =      -50.50970663
  Edisp (eV):   -0.25727
  in kB      -3.85445    -3.85445    -3.94046     0.00000    -0.00000     0.00000
  external pressure =       -3.88 kB  Pullay stress =        0.00 kB
 VOLUME and BASIS-vectors are now :
 -----------------------------------------------------------------------------
  energy-cutoff  :      600.00
  volume of cell :       64.59
      direct lattice vectors                 reciprocal lattice vectors
    -4.073575542  0.000000000  0.000000000    -0.245484585  0.000000000 -0.128451532
     0.000000000  4.073575542  0.000000000    -0.000000000  0.245484585 -0.128451532
     2.036787771 -2.036787771 -3.892518784    -0.000000000  0.000000000 -0.256903063
  length of vectors
     4.073575542  4.073575542  4.842386946     0.277060422  0.277060422  0.256903063

VASP's OUTCAR for TiF4, relaxed in r2SCAN+D3(BJ)
  FREE ENERGIE OF THE ION-ELECTRON SYSTEM (eV)
  ---------------------------------------------------
  free  energy   TOTEN  =      -552.00281181 eV
  energy  without entropy=     -552.00281181  energy(sigma->0) =     -552.00281181
 Edisp (eV)   -2.84807
  in kB      -8.11367    -8.34715    -8.52081     0.00000     0.00000     0.00000
  external pressure =       -8.33 kB  Pullay stress =        0.00 kB
 VOLUME and BASIS-vectors are now :
 -----------------------------------------------------------------------------
  energy-cutoff  :      600.00
  volume of cell :      817.94
      direct lattice vectors                 reciprocal lattice vectors
     0.000000000  3.862024080  0.000000000     0.000000000  0.258931581  0.000000000
     0.000000000  0.000000000  9.485188795     0.000000000  0.000000000  0.105427527
    22.328614077  0.000000000  0.000000000     0.044785583  0.000000000  0.000000000
  length of vectors
     3.862024080  9.485188795 22.328614077     0.258931581  0.105427527  0.044785583

VASP's OUTCAR for TiF4, relaxed in r2SCAN+D4
  FREE ENERGIE OF THE ION-ELECTRON SYSTEM (eV)
  ---------------------------------------------------
  free  energy   TOTEN  =      -551.37873005 eV
  energy  without entropy=     -551.37873005  energy(sigma->0) =     -551.37873005
  Edisp (eV):   -2.20342
  in kB      -8.00182    -8.12828    -9.33949     0.00000     0.00000     0.00000
  external pressure =       -8.49 kB  Pullay stress =        0.00 kB
 VOLUME and BASIS-vectors are now :
 -----------------------------------------------------------------------------
  energy-cutoff  :      600.00
  volume of cell :      828.56
      direct lattice vectors                 reciprocal lattice vectors
     0.000000000  3.867481189  0.000000000     0.000000000  0.258566222  0.000000000
     0.000000000  0.000000000  9.571209715     0.000000000  0.000000000  0.104480001
    22.383474993  0.000000000  0.000000000     0.044675816  0.000000000  0.000000000
  length of vectors
     3.867481189  9.571209715 22.383474993     0.258566222  0.104480001  0.044675816

VASP's OUTCAR for ZrF4 (P4_2/m), relaxed in r2SCAN+D3(BJ)
  FREE ENERGIE OF THE ION-ELECTRON SYSTEM (eV)
  ---------------------------------------------------
  free  energy   TOTEN  =      -460.35070858 eV
  energy  without entropy=     -460.35070858  energy(sigma->0) =     -460.35070858
 Edisp (eV)   -2.42212
  in kB      -6.03338    -6.03338    -5.95814     0.00000     0.00000     0.00000
  external pressure =       -6.01 kB  Pullay stress =        0.00 kB
 VOLUME and BASIS-vectors are now :
 -----------------------------------------------------------------------------
  energy-cutoff  :      600.00
  volume of cell :      480.63
      direct lattice vectors                 reciprocal lattice vectors
     0.000000000  0.000000000  7.711310765     0.000000000  0.000000000  0.129679639
     7.894785660  0.000000000  0.000000000     0.126665883  0.000000000  0.000000000
     0.000000000  7.894785660  0.000000000     0.000000000  0.126665883  0.000000000
  length of vectors
     7.711310765  7.894785660  7.894785660     0.129679639  0.126665883  0.126665883

VASP's OUTCAR for ZrF4 (P4_2/m), relaxed in r2SCAN+D4
  FREE ENERGIE OF THE ION-ELECTRON SYSTEM (eV)
  ---------------------------------------------------
  free  energy   TOTEN  =      -459.61560355 eV
  energy  without entropy=     -459.61560355  energy(sigma->0) =     -459.61560355
  Edisp (eV):   -1.68229
  in kB      -5.98570    -5.98570    -5.87847     0.00000     0.00000     0.00000
  external pressure =       -5.95 kB  Pullay stress =        0.00 kB
 VOLUME and BASIS-vectors are now :
 -----------------------------------------------------------------------------
  energy-cutoff  :      600.00
  volume of cell :      481.78
      direct lattice vectors                 reciprocal lattice vectors
     0.000000000  0.000000000  7.716921551     0.000000000  0.000000000  0.129585353
     7.901332876  0.000000000  0.000000000     0.126560925  0.000000000  0.000000000
     0.000000000  7.901332876  0.000000000     0.000000000  0.126560925  0.000000000
  length of vectors
     7.716921551  7.901332876  7.901332876     0.129585353  0.126560925  0.126560925

VASP's OUTCAR for Zr3FeF15, relaxed in r2SCAN+D3(BJ)
  FREE ENERGIE OF THE ION-ELECTRON SYSTEM (eV)
  ---------------------------------------------------
  free  energy   TOTEN  =      -416.29339059 eV
  energy  without entropy=     -416.29339059  energy(sigma->0) =     -416.29339059
 Edisp (eV)   -2.15096
  in kB      -8.79418    -8.79418    -8.94516     0.00000    -0.00000     0.00000
  external pressure =       -8.84 kB  Pullay stress =        0.00 kB
 VOLUME and BASIS-vectors are now :
 -----------------------------------------------------------------------------
  energy-cutoff  :      600.00
  volume of cell :      451.96
      direct lattice vectors                 reciprocal lattice vectors
     5.953799003  3.437427457  3.680619732     0.083979993  0.048485872  0.090564459
    -5.953799003  3.437427457  3.680619732    -0.083979993  0.048485872  0.090564459
     0.000000000 -6.874854914  3.680619732     0.000000000 -0.096971743  0.090564459
  length of vectors
     7.798114625  7.798114625  7.798114625     0.132685493  0.132685493  0.132685493

VASP's OUTCAR for Zr3FeF15, relaxed in r2SCAN+D4
  FREE ENERGIE OF THE ION-ELECTRON SYSTEM (eV)
  ---------------------------------------------------
  free  energy   TOTEN  =      -415.83461521 eV
  energy  without entropy=     -415.83461521  energy(sigma->0) =     -415.83461521
  Edisp (eV):   -1.68841
  in kB      -8.92543    -8.92543    -9.04729     0.00000    -0.00000    -0.00000
  external pressure =       -8.97 kB  Pullay stress =        0.00 kB
 VOLUME and BASIS-vectors are now :
 -----------------------------------------------------------------------------
  energy-cutoff  :      600.00
  volume of cell :      452.81
      direct lattice vectors                 reciprocal lattice vectors
     5.958668707  3.440238982  3.681547557     0.083911361  0.048446247  0.090541635
    -5.958668707  3.440238982  3.681547557    -0.083911361  0.048446247  0.090541635
     0.000000000 -6.880477964  3.681547557     0.000000000 -0.096892494  0.090541635
  length of vectors
     7.803510071  7.803510071  7.803510071     0.132612001  0.132612001  0.132612001

VASP's OUTCAR for Zr3FeF15, relaxed in r2SCAN+rVV10
  FREE ENERGIE OF THE ION-ELECTRON SYSTEM (eV)
  ---------------------------------------------------
  free  energy   TOTEN  =      -404.3443423816 eV
  energy  without entropy=     -404.3443423816  energy(sigma->0) =     -404.34434238
  in kB       -9.5676341     -9.5676341     -9.4402426      0.0000000      0.0000000      0.0000000
  external PRESSURE =      -9.5251703 kB  Pullay stress =       0.0000000 kB
 VOLUME and BASIS-vectors are now :
 -----------------------------------------------------------------------------
  energy-cutoff  :      600.00
  volume of cell :      449.20
      direct lattice vectors                 reciprocal lattice vectors
     5.937633829  3.428094490  3.678053543     0.084208628  0.048617874  0.090627646
    -5.937633829  3.428094490  3.678053543    -0.084208628  0.048617874  0.090627646
     0.000000000 -6.856188979  3.678053543     0.000000000 -0.097235748  0.090627646
  length of vectors
     7.780450192  7.780450192  7.780450192     0.132921635  0.132921635  0.132921635

VASP's OUTCAR for ZrF4 (C2/c), relaxed in r2SCAN+D3(BJ)
  FREE ENERGIE OF THE ION-ELECTRON SYSTEM (eV)
  ---------------------------------------------------
  free  energy   TOTEN  =      -345.06681857 eV
  energy  without entropy=     -345.06681857  energy(sigma->0) =     -345.06681857
 Edisp (eV)   -1.78597
  in kB      -6.54159    -6.57012    -6.49165    -0.00000    -0.00000     0.05158
  external pressure =       -6.53 kB  Pullay stress =        0.00 kB
 VOLUME and BASIS-vectors are now :
 -----------------------------------------------------------------------------
  energy-cutoff  :      600.00
  volume of cell :      365.91
      direct lattice vectors                 reciprocal lattice vectors
    -4.565313511  0.000000000  6.220704688    -0.000088062 -0.000000000  0.160688864
     5.901461883 -4.981676402  0.003234152     0.084690708 -0.100367820  0.062153671
     5.901461883  4.981676402  0.003234152     0.084690708  0.100367820  0.062153671
  length of vectors
     7.716168367  7.722976278  7.722976278     0.160688888  0.145290379  0.145290379

VASP's OUTCAR for ZrF4 (C2/c), relaxed in r2SCAN+D4
  FREE ENERGIE OF THE ION-ELECTRON SYSTEM (eV)
  ---------------------------------------------------
  free  energy   TOTEN  =      -344.53142651 eV
  energy  without entropy=     -344.53142651  energy(sigma->0) =     -344.53142651
  Edisp (eV):   -1.24774
  in kB      -6.51209    -6.55574    -6.43516    -0.00000    -0.00000     0.06241
  external pressure =       -6.50 kB  Pullay stress =        0.00 kB
 VOLUME and BASIS-vectors are now :
 -----------------------------------------------------------------------------
  energy-cutoff  :      600.00
  volume of cell :      366.53
      direct lattice vectors                 reciprocal lattice vectors
    -4.566090209  0.000000000  6.224325193    -0.000130422 -0.000000000  0.160564310
     5.904591756 -4.983540389  0.004796142     0.084629431 -0.100330279  0.062083134
     5.904591756  4.983540389  0.004796142     0.084629431  0.100330279  0.062083134
  length of vectors
     7.719546872  7.726571143  7.726571143     0.160564363  0.145198558  0.145198558

VASP's OUTCAR for ZrF4 (C2/c), relaxed in r2SCAN+rVV10
  FREE ENERGIE OF THE ION-ELECTRON SYSTEM (eV)
  ---------------------------------------------------
  free  energy   TOTEN  =      -335.8691659563 eV
  energy  without entropy=     -335.8691659563  energy(sigma->0) =     -335.86916596
  in kB       -6.4026162     -6.3584389     -6.4901131     -0.0000000     -0.0000000     -0.1246486
  external PRESSURE =      -6.4170561 kB  Pullay stress =       0.0000000 kB
 VOLUME and BASIS-vectors are now :
 -----------------------------------------------------------------------------
  energy-cutoff  :      600.00
  volume of cell :      364.93
      direct lattice vectors                 reciprocal lattice vectors
    -4.557763152 -0.000000000  6.220260541     0.000185273 -0.000000000  0.160900725
     5.896550166 -4.978990945 -0.006789727     0.084866948 -0.100421954  0.062184445
     5.896550166  4.978990945 -0.006789727     0.084866948  0.100421954  0.062184445
  length of vectors
     7.711345288  7.717493168  7.717493168     0.160900832  0.145443710  0.145443710

VASP's OUTCAR for TiF4 gas, relaxed in r2SCAN+D3(BJ)
  FREE ENERGIE OF THE ION-ELECTRON SYSTEM (eV)
  ---------------------------------------------------
  free  energy   TOTEN  =       -44.98347843 eV
  energy  without entropy=      -44.98347843  energy(sigma->0) =      -44.98347843
 Edisp (eV)   -0.01744
  in kB      -0.15695    -0.12804    -0.16642    -0.00359    -0.00116    -0.00324
  external pressure =       -0.15 kB  Pullay stress =        0.00 kB
 VOLUME and BASIS-vectors are now :
 -----------------------------------------------------------------------------
  energy-cutoff  :      600.00
  volume of cell :     2689.15
      direct lattice vectors                 reciprocal lattice vectors
    13.456920000 -0.000000000  0.000000000     0.074311209 -0.000000000 -0.000000000
     0.000000000 13.923300000  0.000000000     0.000000000  0.071822054 -0.000000000
     0.000000000  0.000000000 14.352490000    -0.000000000 -0.000000000  0.069674321
  length of vectors
    13.456920000 13.923300000 14.352490000     0.074311209  0.071822054  0.069674321

VASP's OUTCAR for TiF4 gas, relaxed in r2SCAN+D4
  FREE ENERGIE OF THE ION-ELECTRON SYSTEM (eV)
  ---------------------------------------------------
  free  energy   TOTEN  =       -44.98542803 eV
  energy  without entropy=      -44.98542803  energy(sigma->0) =      -44.98542803
  Edisp (eV):   -0.01950
  in kB      -0.16263    -0.13225    -0.16693    -0.00594    -0.00376     0.00173
  external pressure =       -0.15 kB  Pullay stress =        0.00 kB
 VOLUME and BASIS-vectors are now :
 -----------------------------------------------------------------------------
  energy-cutoff  :      600.00
  volume of cell :     2689.15
      direct lattice vectors                 reciprocal lattice vectors
    13.456920000 -0.000000000  0.000000000     0.074311209 -0.000000000 -0.000000000
     0.000000000 13.923300000  0.000000000     0.000000000  0.071822054 -0.000000000
     0.000000000  0.000000000 14.352490000    -0.000000000 -0.000000000  0.069674321
  length of vectors
    13.456920000 13.923300000 14.352490000     0.074311209  0.071822054  0.069674321

VASP's OUTCAR for TiF4 gas, relaxed in r2SCAN+rVV10
  FREE ENERGIE OF THE ION-ELECTRON SYSTEM (eV)
  ---------------------------------------------------
  free  energy   TOTEN  =       -43.3061575093 eV
  energy  without entropy=      -43.3061575093  energy(sigma->0) =      -43.30615751
  in kB       -0.1653272     -0.1339594     -0.1714561     -0.0003561     -0.0014658      0.0012673
  external PRESSURE =      -0.1569142 kB  Pullay stress =       0.0000000 kB
 VOLUME and BASIS-vectors are now :
 -----------------------------------------------------------------------------
  energy-cutoff  :      600.00
  volume of cell :     2689.15
      direct lattice vectors                 reciprocal lattice vectors
    13.456920000  0.000000000  0.000000000     0.074311209 -0.000000000 -0.000000000
     0.000000000 13.923300000 -0.000000000     0.000000000  0.071822054  0.000000000
     0.000000000 -0.000000000 14.352490000     0.000000000  0.000000000  0.069674321
  length of vectors
    13.456920000 13.923300000 14.352490000     0.074311209  0.071822054  0.069674321

VASP's OUTCAR for F2 gas, relaxed in r2SCAN+D3(BJ)
  FREE ENERGIE OF THE ION-ELECTRON SYSTEM (eV)
  ---------------------------------------------------
  free  energy   TOTEN  =        -6.18932598 eV
  energy  without entropy=       -6.18932598  energy(sigma->0) =       -6.18932598
 Edisp (eV)   -0.00110
  in kB      -0.06506    -0.04930    -0.07757    -0.00098    -0.00220    -0.00186
  external pressure =       -0.06 kB  Pullay stress =        0.00 kB
 VOLUME and BASIS-vectors are now :
 -----------------------------------------------------------------------------
  energy-cutoff  :      600.00
  volume of cell :     1742.29
      direct lattice vectors                 reciprocal lattice vectors
    11.418640000  0.000000000  0.000000000     0.087576104 -0.000000000 -0.000000000
     0.000000000 11.924200000  0.000000000     0.000000000  0.083863068 -0.000000000
     0.000000000  0.000000000 12.796060000     0.000000000 -0.000000000  0.078149055
  length of vectors
    11.418640000 11.924200000 12.796060000     0.087576104  0.083863068  0.078149055

VASP's OUTCAR for F2 gas, relaxed in r2SCAN+D4
  FREE ENERGIE OF THE ION-ELECTRON SYSTEM (eV)
  ---------------------------------------------------
  free  energy   TOTEN  =        -6.18947214 eV
  energy  without entropy=       -6.18947214  energy(sigma->0) =       -6.18947214
  Edisp (eV):   -0.00125
  in kB      -0.06507    -0.04931    -0.07761    -0.00099    -0.00219    -0.00185
  external pressure =       -0.06 kB  Pullay stress =        0.00 kB
 VOLUME and BASIS-vectors are now :
 -----------------------------------------------------------------------------
  energy-cutoff  :      600.00
  volume of cell :     1742.29
      direct lattice vectors                 reciprocal lattice vectors
    11.418640000 -0.000000000 -0.000000000     0.087576104 -0.000000000 -0.000000000
     0.000000000 11.924200000  0.000000000     0.000000000  0.083863068 -0.000000000
     0.000000000  0.000000000 12.796060000     0.000000000 -0.000000000  0.078149055
  length of vectors
    11.418640000 11.924200000 12.796060000     0.087576104  0.083863068  0.078149055

VASP's OUTCAR for F2 gas, relaxed in r2SCAN+rVV10
  FREE ENERGIE OF THE ION-ELECTRON SYSTEM (eV)
  ---------------------------------------------------
  free  energy   TOTEN  =        -5.5802481405 eV
  energy  without entropy=       -5.5802481405  energy(sigma->0) =       -5.58024814
  in kB       -0.0667216     -0.0517895     -0.0842187     -0.0019912      0.0008793      0.0002462
  external PRESSURE =      -0.0675766 kB  Pullay stress =       0.0000000 kB
 VOLUME and BASIS-vectors are now :
 -----------------------------------------------------------------------------
  energy-cutoff  :      600.00
  volume of cell :     1742.29
      direct lattice vectors                 reciprocal lattice vectors
    11.418640000  0.000000000  0.000000000     0.087576104 -0.000000000 -0.000000000
     0.000000000 11.924200000  0.000000000     0.000000000  0.083863068 -0.000000000
     0.000000000  0.000000000 12.796060000     0.000000000  0.000000000  0.078149055
  length of vectors
    11.418640000 11.924200000 12.796060000     0.087576104  0.083863068  0.078149055

VASP's OUTCAR for MnF3 (Pnma), relaxed in r2SCAN+D3(BJ)
  FREE ENERGIE OF THE ION-ELECTRON SYSTEM (eV)
  ---------------------------------------------------
  free  energy   TOTEN  =      -149.40233347 eV
  energy  without entropy=     -149.39924470  energy(sigma->0) =     -149.40078909
 Edisp (eV)   -0.84600
  in kB     -10.32574   -10.38637   -10.15836     0.00000     0.00000     0.00000
  external pressure =      -10.29 kB  Pullay stress =        0.00 kB
 VOLUME and BASIS-vectors are now :
 -----------------------------------------------------------------------------
  energy-cutoff  :      600.00
  volume of cell :      208.79
      direct lattice vectors                 reciprocal lattice vectors
     0.000000000  0.000000000  5.143996881     0.000000000  0.000000000  0.194401362
     5.517013171  0.000000000  0.000000000     0.181257497  0.000000000  0.000000000
     0.000000000  7.356941616  0.000000000     0.000000000  0.135926048  0.000000000
  length of vectors
     5.143996881  5.517013171  7.356941616     0.194401362  0.181257497  0.135926048

VASP's OUTCAR for MnF3 (Pnma), relaxed in r2SCAN+D4
  FREE ENERGIE OF THE ION-ELECTRON SYSTEM (eV)
  ---------------------------------------------------
  free  energy   TOTEN  =      -149.42973662 eV
  energy  without entropy=     -149.41792639  energy(sigma->0) =     -149.42383150
  Edisp (eV):   -0.77841
  in kB      -5.88716   -14.75928    -6.28108     0.00000     0.00000     0.00000
  external pressure =       -8.98 kB  Pullay stress =        0.00 kB
 VOLUME and BASIS-vectors are now :
 -----------------------------------------------------------------------------
  energy-cutoff  :      600.00
  volume of cell :      211.04
      direct lattice vectors                 reciprocal lattice vectors
     0.000000000  0.000000000  5.240820124     0.000000000  0.000000000  0.190809831
     5.355140142  0.000000000  0.000000000     0.186736476  0.000000000  0.000000000
     0.000000000  7.519651897  0.000000000     0.000000000  0.132984879  0.000000000
  length of vectors
     5.240820124  5.355140142  7.519651897     0.190809831  0.186736476  0.132984879

VASP's OUTCAR for MnF3 (Pnma), relaxed in r2SCAN+rVV10
  FREE ENERGIE OF THE ION-ELECTRON SYSTEM (eV)
  ---------------------------------------------------
  free  energy   TOTEN  =      -143.7018954033 eV
  energy  without entropy=     -143.6882295956  energy(sigma->0) =     -143.69506250
  in kB      -12.5679070     -9.3532591     -9.9909374      0.0000000      0.0000000      0.0000000
  external PRESSURE =     -10.6373678 kB  Pullay stress =       0.0000000 kB
 VOLUME and BASIS-vectors are now :
 -----------------------------------------------------------------------------
  energy-cutoff  :      600.00
  volume of cell :      202.39
      direct lattice vectors                 reciprocal lattice vectors
     0.000000000  0.000000000  5.082471052     0.000000000  0.000000000  0.196754687
     5.428594068  0.000000000  0.000000000     0.184209758  0.000000000  0.000000000
     0.000000000  7.335625270  0.000000000     0.000000000  0.136321031  0.000000000
  length of vectors
     5.082471052  5.428594068  7.335625270     0.196754687  0.184209758  0.136321031

VASP's OUTCAR for SnF4 gas, relaxed in r2SCAN+D3(BJ)
  FREE ENERGIE OF THE ION-ELECTRON SYSTEM (eV)
  ---------------------------------------------------
  free  energy   TOTEN  =       -48.54079065 eV
  energy  without entropy=      -48.54079065  energy(sigma->0) =      -48.54079065
 Edisp (eV)   -0.01782
  in kB      -0.05237    -0.06142    -0.05924     0.00409    -0.00222    -0.00305
  external pressure =       -0.06 kB  Pullay stress =        0.00 kB
 VOLUME and BASIS-vectors are now :
 -----------------------------------------------------------------------------
  energy-cutoff  :      600.00
  volume of cell :     2813.67
      direct lattice vectors                 reciprocal lattice vectors
    13.726760000  0.000000000  0.000000000     0.072850403 -0.000000000 -0.000000000
     0.000000000 14.219630000  0.000000000     0.000000000  0.070325318 -0.000000000
     0.000000000  0.000000000 14.415070000     0.000000000 -0.000000000  0.069371845
  length of vectors
    13.726760000 14.219630000 14.415070000     0.072850403  0.070325318  0.069371845

VASP's OUTCAR for SnF4 gas, relaxed in r2SCAN+D4
  FREE ENERGIE OF THE ION-ELECTRON SYSTEM (eV)
  ---------------------------------------------------
  free  energy   TOTEN  =       -48.54407291 eV
  energy  without entropy=      -48.54407291  energy(sigma->0) =      -48.54407291
  Edisp (eV):   -0.02107
  in kB      -0.04913    -0.06007    -0.05905     0.00396    -0.00115    -0.00265
  external pressure =       -0.06 kB  Pullay stress =        0.00 kB
 VOLUME and BASIS-vectors are now :
 -----------------------------------------------------------------------------
  energy-cutoff  :      600.00
  volume of cell :     2813.67
      direct lattice vectors                 reciprocal lattice vectors
    13.726760000  0.000000000 -0.000000000     0.072850403 -0.000000000 -0.000000000
     0.000000000 14.219630000  0.000000000    -0.000000000  0.070325318 -0.000000000
     0.000000000  0.000000000 14.415070000     0.000000000 -0.000000000  0.069371845
  length of vectors
    13.726760000 14.219630000 14.415070000     0.072850403  0.070325318  0.069371845

VASP's OUTCAR for SnF4 gas, relaxed in r2SCAN+rVV10
  FREE ENERGIE OF THE ION-ELECTRON SYSTEM (eV)
  ---------------------------------------------------
  free  energy   TOTEN  =       -46.7258958572 eV
  energy  without entropy=      -46.7258958572  energy(sigma->0) =      -46.72589586
  in kB       -0.0378983     -0.0472353     -0.0632395      0.0024247      0.0004761      0.0065464
  external PRESSURE =      -0.0494577 kB  Pullay stress =       0.0000000 kB
 VOLUME and BASIS-vectors are now :
 -----------------------------------------------------------------------------
  energy-cutoff  :      600.00
  volume of cell :     2813.67
      direct lattice vectors                 reciprocal lattice vectors
    13.726760000  0.000000000  0.000000000     0.072850403 -0.000000000 -0.000000000
     0.000000000 14.219630000  0.000000000     0.000000000  0.070325318 -0.000000000
     0.000000000  0.000000000 14.415070000     0.000000000 -0.000000000  0.069371845
  length of vectors
    13.726760000 14.219630000 14.415070000     0.072850403  0.070325318  0.069371845
